# A comparison of methods: Sn5PbCO4 (part 1 of 2)

The nominal charges in Sn5PbCO4 are Sn +2, Pb +2, C -4 and O -2.

VASP's OUTCAR for polymorph S219, relaxed in r2SCAN+D3(BJ)
  FREE ENERGIE OF THE ION-ELECTRON SYSTEM (eV)
  ---------------------------------------------------
  free  energy   TOTEN  =      -446.90052588 eV
  energy  without entropy=     -446.88882570  energy(sigma->0) =     -446.89467579
 Edisp (eV)   -2.17535
  in kB      -1.19572    -1.25016    -1.47159     0.16603     0.01313    -0.01624
  external pressure =       -1.31 kB  Pullay stress =        0.00 kB
 VOLUME and BASIS-vectors are now :
 -----------------------------------------------------------------------------
  energy-cutoff  :      600.00
  volume of cell :      523.13
      direct lattice vectors                 reciprocal lattice vectors
     5.627763895  0.005553108 -0.003053292     0.177696271  0.000859098  0.012258521
    -0.027152416  5.690314854 -0.005192560    -0.000170180  0.175741821  0.005954250
    -1.124311342 -0.554583102 16.336585941     0.000033157  0.000056020  0.061216484
  length of vectors
     5.627767463  5.690382004 16.384617134     0.178120673  0.175842742  0.061216518

VASP's OUTCAR for polymorph S219, relaxed in r2SCAN+D4
  FREE ENERGIE OF THE ION-ELECTRON SYSTEM (eV)
  ---------------------------------------------------
  free  energy   TOTEN  =      -446.60344074 eV
  energy  without entropy=     -446.59177640  energy(sigma->0) =     -446.59760857
  Edisp (eV):   -1.86480
  in kB      -1.06136    -1.31458    -1.31958    -0.47315     0.00456    -0.04866
  external pressure =       -1.23 kB  Pullay stress =        0.00 kB
 VOLUME and BASIS-vectors are now :
 -----------------------------------------------------------------------------
  energy-cutoff  :      600.00
  volume of cell :      527.91
      direct lattice vectors                 reciprocal lattice vectors
     5.638874935  0.015283636 -0.002610642     0.177344518  0.000536259  0.012163340
    -0.016801000  5.706063903 -0.006607160    -0.000472436  0.175257224  0.005577958
    -1.123777242 -0.525254492 16.408108140     0.000028026  0.000070657  0.060949660
  length of vectors
     5.638896252  5.706092462 16.454931793     0.177761955  0.175346603  0.060949707

VASP's OUTCAR for polymorph S219, relaxed in r2SCAN+rVV10
  FREE ENERGIE OF THE ION-ELECTRON SYSTEM (eV)
  ---------------------------------------------------
  free  energy   TOTEN  =      -437.47332182 eV
  energy  without entropy=     -437.46145253  energy(sigma->0) =     -437.46738718
  in kB      -2.28486    -1.66165    -2.12959    -0.32709    -0.03408    -0.00515
  external pressure =       -2.03 kB  Pullay stress =        0.00 kB
 VOLUME and BASIS-vectors are now :
 -----------------------------------------------------------------------------
  energy-cutoff  :      600.00
  volume of cell :      519.57
      direct lattice vectors                 reciprocal lattice vectors
     5.629729820  0.005109830 -0.005855888     0.177641204  0.000416106  0.012655998
    -0.013113094  5.686875209 -0.002916847    -0.000153574  0.175846114  0.005800142
    -1.155061557 -0.536349647 16.230225339     0.000064066  0.000031753  0.061619048
  length of vectors
     5.629735185  5.686891075 16.280112183     0.178091956  0.175941811  0.061619089

VASP's OUTCAR for polymorph S140, relaxed in r2SCAN+D3(BJ)
  FREE ENERGIE OF THE ION-ELECTRON SYSTEM (eV)
  ---------------------------------------------------
  free  energy   TOTEN  =      -446.92572002 eV
  energy  without entropy=     -446.91411697  energy(sigma->0) =     -446.91991850
 Edisp (eV)   -2.19147
  in kB      -1.52635    -0.85563    -0.60077    -0.00000    -0.00000    -0.01523
  external pressure =       -0.99 kB  Pullay stress =        0.00 kB
 VOLUME and BASIS-vectors are now :
 -----------------------------------------------------------------------------
  energy-cutoff  :      600.00
  volume of cell :      518.90
      direct lattice vectors                 reciprocal lattice vectors
     0.000000000  5.631850920  0.000000000     0.030492060  0.177561518  0.004030358
    -0.742682515  0.000000000  5.618835985     0.000475084 -0.000000000  0.178035600
    16.403497182 -2.815925460 -0.043772342     0.060984120 -0.000000000  0.008060716
  length of vectors
     5.631850920  5.667706339 16.643499392     0.180205722  0.178036234  0.061514535

VASP's OUTCAR for polymorph S140, relaxed in r2SCAN+D4
  FREE ENERGIE OF THE ION-ELECTRON SYSTEM (eV)
  ---------------------------------------------------
  free  energy   TOTEN  =      -446.62844524 eV
  energy  without entropy=     -446.61658775  energy(sigma->0) =     -446.62251650
  Edisp (eV):   -1.88428
  in kB      -0.92711    -1.78724    -0.92345     0.00000     0.00000    -0.06333
  external pressure =       -1.21 kB  Pullay stress =        0.00 kB
 VOLUME and BASIS-vectors are now :
 -----------------------------------------------------------------------------
  energy-cutoff  :      600.00
  volume of cell :      522.63
      direct lattice vectors                 reciprocal lattice vectors
     0.000000000  5.647324157 -0.000000000     0.030442470  0.177075013  0.003938292
    -0.728935184 -0.000000000  5.634571050     0.000315891  0.000000000  0.177516665
    16.428204939 -2.823662078 -0.029233971     0.060884940  0.000000000  0.007876584
  length of vectors
     5.647324157  5.681525976 16.669128342     0.179715927  0.177516946  0.061392316

VASP's OUTCAR for polymorph S140, relaxed in r2SCAN+rVV10
  FREE ENERGIE OF THE ION-ELECTRON SYSTEM (eV)
  ---------------------------------------------------
  free  energy   TOTEN  =      -437.50622830 eV
  energy  without entropy=     -437.49446845  energy(sigma->0) =     -437.50034838
  in kB      -1.26146    -1.30622    -1.32754     0.00000     0.00000     0.01519
  external pressure =       -1.30 kB  Pullay stress =        0.00 kB
 VOLUME and BASIS-vectors are now :
 -----------------------------------------------------------------------------
  energy-cutoff  :      600.00
  volume of cell :      514.24
      direct lattice vectors                 reciprocal lattice vectors
     0.000000000  5.628076041 -0.000000000     0.030749810  0.177680613  0.003985111
    -0.728243985 -0.000000000  5.619256877     0.000142539  0.000000000  0.177977947
    16.261950795 -2.814038020 -0.013023913     0.061499621  0.000000000  0.007970223
  length of vectors
     5.628076041  5.666249832 16.503636668     0.180365829  0.177978004  0.062013932

VASP's OUTCAR for polymorph S252, relaxed in r2SCAN+D3(BJ)
  FREE ENERGIE OF THE ION-ELECTRON SYSTEM (eV)
  ---------------------------------------------------
  free  energy   TOTEN  =      -446.89421146 eV
  energy  without entropy=     -446.88249130  energy(sigma->0) =     -446.88835138
 Edisp (eV)   -2.17400
  in kB      -1.19077    -1.57101    -1.50170     0.00000     0.00000     0.04072
  external pressure =       -1.42 kB  Pullay stress =        0.00 kB
 VOLUME and BASIS-vectors are now :
 -----------------------------------------------------------------------------
  energy-cutoff  :      600.00
  volume of cell :      523.47
      direct lattice vectors                 reciprocal lattice vectors
     0.000000000  5.633819114  0.000000000     0.000000000  0.177499487  0.000000000
    -0.646618074  0.000000000  5.642848132     0.000127518 -0.000000000  0.177230085
    16.467506452 -0.000000000 -0.011848475     0.060730655 -0.000000000  0.006959170
  length of vectors
     5.633819114  5.679775522 16.467510715     0.177499487  0.177230131  0.061128083

VASP's OUTCAR for polymorph S252, relaxed in r2SCAN+D4
  FREE ENERGIE OF THE ION-ELECTRON SYSTEM (eV)
  ---------------------------------------------------
  free  energy   TOTEN  =      -446.59910459 eV
  energy  without entropy=     -446.58754653  energy(sigma->0) =     -446.59332556
  Edisp (eV):   -1.86851
  in kB      -0.57534    -1.39282    -1.37093     0.00000     0.00000     0.04194
  external pressure =       -1.11 kB  Pullay stress =        0.00 kB
 VOLUME and BASIS-vectors are now :
 -----------------------------------------------------------------------------
  energy-cutoff  :      600.00
  volume of cell :      527.42
      direct lattice vectors                 reciprocal lattice vectors
     0.000000000  5.643128612  0.000000000     0.000000000  0.177206665  0.000000000
    -0.638695619  0.000000000  5.657104301     0.000375414  0.000000000  0.176811266
    16.525102949  0.000000000 -0.035086856     0.060528505  0.000000000  0.006833760
  length of vectors
     5.643128612  5.693044982 16.525140198     0.177206665  0.176811665  0.060913054

VASP's OUTCAR for polymorph S252, relaxed in r2SCAN+rVV10
  FREE ENERGIE OF THE ION-ELECTRON SYSTEM (eV)
  ---------------------------------------------------
  free  energy   TOTEN  =      -437.47057181 eV
  energy  without entropy=     -437.45884678  energy(sigma->0) =     -437.46470930
  in kB      -1.28488    -1.41263    -1.63561     0.00000     0.00000    -0.05508
  external pressure =       -1.44 kB  Pullay stress =        0.00 kB
 VOLUME and BASIS-vectors are now :
 -----------------------------------------------------------------------------
  energy-cutoff  :      600.00
  volume of cell :      518.09
      direct lattice vectors                 reciprocal lattice vectors
    -0.000000000  5.626581653  0.000000000     0.000000000  0.177727804  0.000000000
    -0.642163811 -0.000000000  5.636090150     0.000520836  0.000000000  0.177487307
    16.342750387  0.000000000 -0.047957785     0.061209676  0.000000000  0.006974097
  length of vectors
     5.626581653  5.672555556 16.342820753     0.177727804  0.177488071  0.061605702

VASP's OUTCAR for polymorph S258, relaxed in r2SCAN+D3(BJ)
  FREE ENERGIE OF THE ION-ELECTRON SYSTEM (eV)
  ---------------------------------------------------
  free  energy   TOTEN  =      -893.82140752 eV
  energy  without entropy=     -893.79854560  energy(sigma->0) =     -893.80997656
 Edisp (eV)   -4.35380
  in kB      -1.32650    -1.48562    -1.19285    -0.24770     0.03719    -0.02562
  external pressure =       -1.33 kB  Pullay stress =        0.00 kB
 VOLUME and BASIS-vectors are now :
 -----------------------------------------------------------------------------
  energy-cutoff  :      600.00
  volume of cell :     1045.26
      direct lattice vectors                 reciprocal lattice vectors
     5.690108899  0.003840786  0.010441822     0.175756097 -0.000408071 -0.006681368
     0.025572954 11.259913986 -0.015002457    -0.000048613  0.088802511 -0.006172823
     0.622809202  1.134354175 16.313966014    -0.000112538  0.000081925  0.061295773
  length of vectors
     5.690119776 11.259953021 16.365211205     0.175883521  0.089016808  0.061295931

VASP's OUTCAR for polymorph S258, relaxed in r2SCAN+D4
  FREE ENERGIE OF THE ION-ELECTRON SYSTEM (eV)
  ---------------------------------------------------
  free  energy   TOTEN  =      -893.22156988 eV
  energy  without entropy=     -893.19911539  energy(sigma->0) =     -893.21034264
  Edisp (eV):   -3.71063
  in kB      -1.93723    -1.73376    -2.09456     0.47388    -0.02919     0.00512
  external pressure =       -1.92 kB  Pullay stress =        0.00 kB
 VOLUME and BASIS-vectors are now :
 -----------------------------------------------------------------------------
  energy-cutoff  :      600.00
  volume of cell :     1061.02
      direct lattice vectors                 reciprocal lattice vectors
     5.705289793 -0.004563053  0.008551283     0.175285206  0.000057897 -0.006154806
    -0.003389634 11.279439546  0.009569268     0.000079700  0.088661886 -0.005863434
     0.578632269  1.089962575 16.489355796    -0.000090948 -0.000051483  0.060651778
  length of vectors
     5.705298026 11.279444114 16.535467586     0.175393239  0.088855592  0.060651868

VASP's OUTCAR for polymorph S258, relaxed in r2SCAN+rVV10
  FREE ENERGIE OF THE ION-ELECTRON SYSTEM (eV)
  ---------------------------------------------------
  free  energy   TOTEN  =      -874.91343103 eV
  energy  without entropy=     -874.88762459  energy(sigma->0) =     -874.90052781
  in kB       0.87693     1.63051    -6.89656     0.14061    -0.03145     0.13688
  external pressure =       -1.46 kB  Pullay stress =        0.00 kB
 VOLUME and BASIS-vectors are now :
 -----------------------------------------------------------------------------
  energy-cutoff  :      600.00
  volume of cell :     1026.81
      direct lattice vectors                 reciprocal lattice vectors
     5.657179265 -0.014230912  0.000600723     0.176765464 -0.000692206 -0.006276633
     0.043538495 11.162386585 -0.004869666     0.000226019  0.089582946 -0.006302062
     0.581830870  1.142391655 16.259806615    -0.000006463  0.000026855  0.061499691
  length of vectors
     5.657197196 11.162472557 16.310269679     0.176878220  0.089804628  0.061499697

VASP's OUTCAR for polymorph S363, relaxed in r2SCAN+D3(BJ)
  FREE ENERGIE OF THE ION-ELECTRON SYSTEM (eV)
  ---------------------------------------------------
  free  energy   TOTEN  =      -446.86939939 eV
  energy  without entropy=     -446.85796560  energy(sigma->0) =     -446.86368250
 Edisp (eV)   -2.17129
  in kB      -1.18231    -1.03277    -0.93158     0.00000     0.00000    -0.04425
  external pressure =       -1.05 kB  Pullay stress =        0.00 kB
 VOLUME and BASIS-vectors are now :
 -----------------------------------------------------------------------------
  energy-cutoff  :      600.00
  volume of cell :      524.39
      direct lattice vectors                 reciprocal lattice vectors
     0.000000000  5.639358499  0.000000000     0.000000000  0.177325134  0.000000000
    -0.584592551  0.000000000  5.655174214     0.000362037 -0.000000000  0.176866637
    16.446422266 -0.000000000 -0.033664995     0.060816367 -0.000000000  0.006286773
  length of vectors
     5.639358499  5.685309476 16.446456721     0.177325134  0.176867007  0.061140444

VASP's OUTCAR for polymorph S363, relaxed in r2SCAN+D4
  FREE ENERGIE OF THE ION-ELECTRON SYSTEM (eV)
  ---------------------------------------------------
  free  energy   TOTEN  =      -446.57192749 eV
  energy  without entropy=     -446.56043530  energy(sigma->0) =     -446.56618140
  Edisp (eV):   -1.85649
  in kB      -1.09176    -0.37212    -0.42071     0.00000     0.00000     0.01259
  external pressure =       -0.63 kB  Pullay stress =        0.00 kB
 VOLUME and BASIS-vectors are now :
 -----------------------------------------------------------------------------
  energy-cutoff  :      600.00
  volume of cell :      529.88
      direct lattice vectors                 reciprocal lattice vectors
     0.000000000  5.646584753  0.000000000     0.000000000  0.177098201  0.000000000
    -0.565269069 -0.000000000  5.669898856     0.000418968 -0.000000000  0.176411759
    16.554663447  0.000000000 -0.039316399     0.060420246 -0.000000000  0.006023687
  length of vectors
     5.646584753  5.698006858 16.554710134     0.177098201  0.176412256  0.060719773

VASP's OUTCAR for polymorph S363, relaxed in r2SCAN+rVV10
  FREE ENERGIE OF THE ION-ELECTRON SYSTEM (eV)
  ---------------------------------------------------
  free  energy   TOTEN  =      -437.43989505 eV
  energy  without entropy=     -437.42842741  energy(sigma->0) =     -437.43416123
  in kB      -1.40324    -1.18952    -1.16691     0.00000     0.00000    -0.07308
  external pressure =       -1.25 kB  Pullay stress =        0.00 kB
 VOLUME and BASIS-vectors are now :
 -----------------------------------------------------------------------------
  energy-cutoff  :      600.00
  volume of cell :      520.23
      direct lattice vectors                 reciprocal lattice vectors
    -0.000000000  5.634342459  0.000000000     0.000000000  0.177483000  0.000000000
    -0.583666370  0.000000000  5.649227468     0.000594977  0.000000000  0.177076826
    16.349717037 -0.000000000 -0.054934950     0.061184378  0.000000000  0.006321442
  length of vectors
     5.634342459  5.679299025 16.349809328     0.177483000  0.177077825  0.061510070

VASP's OUTCAR for polymorph S291, relaxed in r2SCAN+D3(BJ)
  FREE ENERGIE OF THE ION-ELECTRON SYSTEM (eV)
  ---------------------------------------------------
  free  energy   TOTEN  =      -446.91243431 eV
  energy  without entropy=     -446.90055782  energy(sigma->0) =     -446.90649606
 Edisp (eV)   -2.17158
  in kB      -1.78636    -1.64923    -1.84462    -0.24026    -0.09368     0.04059
  external pressure =       -1.76 kB  Pullay stress =        0.00 kB
 VOLUME and BASIS-vectors are now :
 -----------------------------------------------------------------------------
  energy-cutoff  :      600.00
  volume of cell :      524.05
      direct lattice vectors                 reciprocal lattice vectors
     5.633325247  0.014930782  0.008647290     0.177471156  0.000040374  0.028523871
    -0.003315301  5.679663477  0.012587999    -0.000482476  0.176043555  0.010347158
    -2.631265778 -0.969535534 16.372704789    -0.000093361 -0.000135371  0.061054243
  length of vectors
     5.633351670  5.679678394 16.611111367     0.179748780  0.176348036  0.061054464

VASP's OUTCAR for polymorph S291, relaxed in r2SCAN+D4
  FREE ENERGIE OF THE ION-ELECTRON SYSTEM (eV)
  ---------------------------------------------------
  free  energy   TOTEN  =      -446.61230753 eV
  energy  without entropy=     -446.60077862  energy(sigma->0) =     -446.60654308
  Edisp (eV):   -1.85017
  in kB      -1.45561    -1.50453    -2.61122    -0.20621    -0.14908    -0.01204
  external pressure =       -1.86 kB  Pullay stress =        0.00 kB
 VOLUME and BASIS-vectors are now :
 -----------------------------------------------------------------------------
  energy-cutoff  :      600.00
  volume of cell :      531.56
      direct lattice vectors                 reciprocal lattice vectors
     5.642027104  0.007734857  0.011416674     0.177183958 -0.000052193  0.028354151
     0.000494209  5.692295518  0.007389914    -0.000261758  0.175662642  0.010346230
    -2.647848105 -0.978388187 16.544496411    -0.000122150 -0.000078427  0.060418873
  length of vectors
     5.642043957  5.692300336 16.783584377     0.179438334  0.175967261  0.060419048

VASP's OUTCAR for polymorph S291, relaxed in r2SCAN+rVV10
  FREE ENERGIE OF THE ION-ELECTRON SYSTEM (eV)
  ---------------------------------------------------
  free  energy   TOTEN  =      -437.49130852 eV
  energy  without entropy=     -437.47917002  energy(sigma->0) =     -437.48523927
  in kB      -2.39779    -1.63166    -2.44430     0.02904    -0.05080     0.01560
  external pressure =       -2.16 kB  Pullay stress =        0.00 kB
 VOLUME and BASIS-vectors are now :
 -----------------------------------------------------------------------------
  energy-cutoff  :      600.00
  volume of cell :      519.11
      direct lattice vectors                 reciprocal lattice vectors
     5.630155303  0.002821552  0.014083956     0.177542903 -0.000146406  0.028848301
     0.001780445  5.666772921  0.017801593    -0.000113708  0.176435559  0.010108765
    -2.642972015 -0.933371225 16.261071178    -0.000153648 -0.000193024  0.061460511
  length of vectors
     5.630173625  5.666801161 16.500876303     0.179871421  0.176724946  0.061461007

VASP's OUTCAR for polymorph S299, relaxed in r2SCAN+D3(BJ)
  FREE ENERGIE OF THE ION-ELECTRON SYSTEM (eV)
  ---------------------------------------------------
  free  energy   TOTEN  =      -446.85950440 eV
  energy  without entropy=     -446.84715107  energy(sigma->0) =     -446.85332773
 Edisp (eV)   -2.22419
  in kB      -1.26341    -1.58259    -1.37875     0.00000     0.00000     0.01253
  external pressure =       -1.41 kB  Pullay stress =        0.00 kB
 VOLUME and BASIS-vectors are now :
 -----------------------------------------------------------------------------
  energy-cutoff  :      600.00
  volume of cell :      511.39
      direct lattice vectors                 reciprocal lattice vectors
     0.349814988 -0.000000000 -5.572812125    -0.000064029 -0.000000000 -0.179446638
     0.000000000 -5.683202939  0.000000000     0.000000000 -0.175957116  0.000000000
   -16.147103901  0.000000000  0.005761493    -0.061931997 -0.000000000 -0.003887578
  length of vectors
     5.583780575  5.683202939 16.147104929     0.179446649  0.175957116  0.062053892

VASP's OUTCAR for polymorph S299, relaxed in r2SCAN+D4
  FREE ENERGIE OF THE ION-ELECTRON SYSTEM (eV)
  ---------------------------------------------------
  free  energy   TOTEN  =      -446.55793872 eV
  energy  without entropy=     -446.54590706  energy(sigma->0) =     -446.55192289
  Edisp (eV):   -1.89905
  in kB      -1.84770    -1.88337    -1.90721     0.00000     0.00000     0.02346
  external pressure =       -1.88 kB  Pullay stress =        0.00 kB
 VOLUME and BASIS-vectors are now :
 -----------------------------------------------------------------------------
  energy-cutoff  :      600.00
  volume of cell :      519.29
      direct lattice vectors                 reciprocal lattice vectors
     0.357693191  0.000000000 -5.591559795     0.000195390  0.000000000 -0.178828475
     0.000000000 -5.696200878  0.000000000     0.000000000 -0.175555607  0.000000000
   -16.302789860  0.000000000 -0.017812581    -0.061334908  0.000000000 -0.003923606
  length of vectors
     5.602988967  5.696200878 16.302799591     0.178828582  0.175555607  0.061460276

VASP's OUTCAR for polymorph S299, relaxed in r2SCAN+rVV10
  FREE ENERGIE OF THE ION-ELECTRON SYSTEM (eV)
  ---------------------------------------------------
  free  energy   TOTEN  =      -437.44962628 eV
  energy  without entropy=     -437.43725555  energy(sigma->0) =     -437.44344092
  in kB      -1.25590    -1.09222    -1.14552     0.00000     0.00000    -0.12335
  external pressure =       -1.16 kB  Pullay stress =        0.00 kB
 VOLUME and BASIS-vectors are now :
 -----------------------------------------------------------------------------
  energy-cutoff  :      600.00
  volume of cell :      506.01
      direct lattice vectors                 reciprocal lattice vectors
     0.358523558  0.000000000 -5.562755635    -0.000027429 -0.000000000 -0.179768787
     0.000000000 -5.670579307  0.000000000     0.000000000 -0.176348825  0.000000000
   -16.041487114 -0.000000000  0.002447626    -0.062338973 -0.000000000 -0.004017791
  length of vectors
     5.574297211  5.670579307 16.041487300     0.179768789  0.176348825  0.062468314

VASP's OUTCAR for polymorph F1, relaxed in r2SCAN+D3(BJ)
  FREE ENERGIE OF THE ION-ELECTRON SYSTEM (eV)
  ---------------------------------------------------
  free  energy   TOTEN  =      -894.04900659 eV
  energy  without entropy=     -894.01330119  energy(sigma->0) =     -894.03115389
 Edisp (eV)   -4.68260
  in kB      -1.77155    -1.33378    -1.45716     0.31860     0.02780     0.05886
  external pressure =       -1.52 kB  Pullay stress =        0.00 kB
 VOLUME and BASIS-vectors are now :
 -----------------------------------------------------------------------------
  energy-cutoff  :      600.00
  volume of cell :      941.82
      direct lattice vectors                 reciprocal lattice vectors
     7.483404757 -0.000752522  0.005344359     0.133604446  0.000107710  0.034417028
    -0.006368582  8.840670342 -0.002945106    -0.000000889  0.113119315  0.017173427
    -3.664978269 -2.160982943 14.233946732    -0.000050164  0.000023365  0.070245214
  length of vectors
     7.483406703  8.840673126 14.856215957     0.137966269  0.114415497  0.070245236

VASP's OUTCAR for polymorph F1, relaxed in r2SCAN+D4
  FREE ENERGIE OF THE ION-ELECTRON SYSTEM (eV)
  ---------------------------------------------------
  free  energy   TOTEN  =      -893.45781417 eV
  energy  without entropy=     -893.42235080  energy(sigma->0) =     -893.44008249
  Edisp (eV):   -4.03690
  in kB      -1.78550    -1.60256    -1.05679     0.31038     0.02231     0.06054
  external pressure =       -1.48 kB  Pullay stress =        0.00 kB
 VOLUME and BASIS-vectors are now :
 -----------------------------------------------------------------------------
  energy-cutoff  :      600.00
  volume of cell :      959.01
      direct lattice vectors                 reciprocal lattice vectors
     7.513672108  0.002027078 -0.005058721     0.133113720  0.000053536  0.034188841
    -0.003106754  8.858867511 -0.001775831    -0.000019040  0.112884638  0.016953929
    -3.700340919 -2.164926109 14.410609564     0.000046726  0.000013930  0.069407408
  length of vectors
     7.513674084  8.858868234 15.034796173     0.137434137  0.114150679  0.069407425

VASP's OUTCAR for polymorph F1, relaxed in r2SCAN+rVV10
  FREE ENERGIE OF THE ION-ELECTRON SYSTEM (eV)
  ---------------------------------------------------
  free  energy   TOTEN  =      -875.45795946 eV
  energy  without entropy=     -875.42131808  energy(sigma->0) =     -875.43963877
  in kB      -2.36021    -1.93666    -1.52039     0.27299    -0.09451     0.03708
  external pressure =       -1.94 kB  Pullay stress =        0.00 kB
 VOLUME and BASIS-vectors are now :
 -----------------------------------------------------------------------------
  energy-cutoff  :      600.00
  volume of cell :      935.88
      direct lattice vectors                 reciprocal lattice vectors
     7.479263135  0.002996227 -0.002872692     0.133716267  0.000124862  0.034643901
    -0.009015477  8.836458217  0.002949304    -0.000038702  0.113161711  0.017264712
    -3.666975331 -2.161803900 14.161343287     0.000027133 -0.000023542  0.070618202
  length of vectors
     7.479264287  8.836463309 14.787283316     0.138131298  0.114471152  0.070618211

VASP's OUTCAR for polymorph F2, relaxed in r2SCAN+D3(BJ)
  FREE ENERGIE OF THE ION-ELECTRON SYSTEM (eV)
  ---------------------------------------------------
  free  energy   TOTEN  =      -894.27906459 eV
  energy  without entropy=     -894.24346112  energy(sigma->0) =     -894.26126286
 Edisp (eV)   -4.70258
  in kB      -2.35121    -1.21351    -1.48797     0.58708    -0.50450     0.01448
  external pressure =       -1.68 kB  Pullay stress =        0.00 kB
 VOLUME and BASIS-vectors are now :
 -----------------------------------------------------------------------------
  energy-cutoff  :      600.00
  volume of cell :      935.59
      direct lattice vectors                 reciprocal lattice vectors
     7.728887312  0.000368992  0.008966856     0.129411677 -0.000164802 -0.023220019
     0.010406421  8.567791984 -0.002811213     0.000014701  0.116710434 -0.017474307
     2.538170861  2.115413211 14.130923884    -0.000082116  0.000023323  0.070778039
  length of vectors
     7.728892522  8.567798765 14.512074083     0.131478434  0.118011343  0.070778091

VASP's OUTCAR for polymorph F2, relaxed in r2SCAN+D4
  FREE ENERGIE OF THE ION-ELECTRON SYSTEM (eV)
  ---------------------------------------------------
  free  energy   TOTEN  =      -893.67811279 eV
  energy  without entropy=     -893.63989859  energy(sigma->0) =     -893.65900569
  Edisp (eV):   -4.04609
  in kB      -2.81493    -1.33554    -1.75427     0.47081    -0.61691     0.00000
  external pressure =       -1.97 kB  Pullay stress =        0.00 kB
 VOLUME and BASIS-vectors are now :
 -----------------------------------------------------------------------------
  energy-cutoff  :      600.00
  volume of cell :      951.60
      direct lattice vectors                 reciprocal lattice vectors
     7.761146977 -0.001620275  0.012585382     0.128884250 -0.000162795 -0.023032500
     0.008240837  8.585946229 -0.014572362     0.000052088  0.116440274 -0.017131021
     2.554752931  2.099908012 14.280931773    -0.000113529  0.000118960  0.070026259
  length of vectors
     7.761157350  8.585962550 14.658833122     0.130926210  0.117693721  0.070026453

VASP's OUTCAR for polymorph F2, relaxed in r2SCAN+rVV10
  FREE ENERGIE OF THE ION-ELECTRON SYSTEM (eV)
  ---------------------------------------------------
  free  energy   TOTEN  =      -875.70763501 eV
  energy  without entropy=     -875.67291021  energy(sigma->0) =     -875.69027261
  in kB      -3.08422    -2.19580    -2.29134     0.53318    -0.57334    -0.04105
  external pressure =       -2.52 kB  Pullay stress =        0.00 kB
 VOLUME and BASIS-vectors are now :
 -----------------------------------------------------------------------------
  energy-cutoff  :      600.00
  volume of cell :      931.62
      direct lattice vectors                 reciprocal lattice vectors
     7.720104335  0.001436990 -0.007115998     0.129510517 -0.000141874 -0.023257414
     0.008386338  8.566307290 -0.005556144    -0.000037986  0.116725011 -0.017639856
     2.531429044  2.129159599 14.083449201     0.000065423  0.000045978  0.070986622
  length of vectors
     7.720107748  8.566313197 14.466685695     0.131582299  0.118050388  0.070986667

VASP's OUTCAR for polymorph S585, relaxed in r2SCAN+D3(BJ)
  FREE ENERGIE OF THE ION-ELECTRON SYSTEM (eV)
  ---------------------------------------------------
  free  energy   TOTEN  =      -446.75168938 eV
  energy  without entropy=     -446.73711951  energy(sigma->0) =     -446.74440444
 Edisp (eV)   -2.31447
  in kB      -1.83290    -1.40428    -1.51683     0.00000     0.00000     0.03479
  external pressure =       -1.58 kB  Pullay stress =        0.00 kB
 VOLUME and BASIS-vectors are now :
 -----------------------------------------------------------------------------
  energy-cutoff  :      600.00
  volume of cell :      492.19
      direct lattice vectors                 reciprocal lattice vectors
     0.340220286  0.000000000 -5.542714047    -0.000302466  0.000000000 -0.180435595
     0.000000000 -5.558435274  0.000000000     0.000000000 -0.179906745  0.000000000
   -15.977316545  0.000000000  0.026782920    -0.062595174  0.000000000 -0.003842188
  length of vectors
     5.553145852  5.558435274 15.977338993     0.180435848  0.179906745  0.062712983

VASP's OUTCAR for polymorph S585, relaxed in r2SCAN+D4
  FREE ENERGIE OF THE ION-ELECTRON SYSTEM (eV)
  ---------------------------------------------------
  free  energy   TOTEN  =      -446.36584083 eV
  energy  without entropy=     -446.35128251  energy(sigma->0) =     -446.35856167
  Edisp (eV):   -1.91783
  in kB      -1.48886    -1.13437    -1.11071     0.00000     0.00000    -0.01724
  external pressure =       -1.24 kB  Pullay stress =        0.00 kB
 VOLUME and BASIS-vectors are now :
 -----------------------------------------------------------------------------
  energy-cutoff  :      600.00
  volume of cell :      494.71
      direct lattice vectors                 reciprocal lattice vectors
     0.339337892  0.000000000 -5.548770681    -0.000321706  0.000000000 -0.180239773
     0.000000000 -5.565508765  0.000000000     0.000000000 -0.179678093  0.000000000
   -16.021200941  0.000000000  0.028595902    -0.062424107  0.000000000 -0.003817578
  length of vectors
     5.559137188  5.565508765 16.021226461     0.180240060  0.179678093  0.062540731

VASP's OUTCAR for polymorph S585, relaxed in r2SCAN+rVV10
  FREE ENERGIE OF THE ION-ELECTRON SYSTEM (eV)
  ---------------------------------------------------
  free  energy   TOTEN  =      -437.36829931 eV
  energy  without entropy=     -437.35360711  energy(sigma->0) =     -437.36095321
  in kB      -2.00440    -2.26829    -2.32953     0.00000     0.00000     0.01839
  external pressure =       -2.20 kB  Pullay stress =        0.00 kB
 VOLUME and BASIS-vectors are now :
 -----------------------------------------------------------------------------
  energy-cutoff  :      600.00
  volume of cell :      488.98
      direct lattice vectors                 reciprocal lattice vectors
     0.347320546 -0.000000000 -5.542846890    -0.000507532 -0.000000000 -0.180444507
     0.000000000 -5.559674713  0.000000000     0.000000000 -0.179866638  0.000000000
   -15.870385470  0.000000000  0.044638283    -0.063021549 -0.000000000 -0.003948996
  length of vectors
     5.553717963  5.559674713 15.870448247     0.180445221  0.179866638  0.063145152
